# A search for the first reaction for S9: AlAsXeO5

Its self-consistent runs, the preliminary ones and those for corrections included. Energies and band edges depend on the cutoff and k-points, and different programs and functionals share no zero
| Program | Functional | Cutoff (eV) | Cell | Å³/atom | k-points | Energy (eV) | Pressure (GPa) | Largest force (eV/Å) |
| --- | --- | --- | --- | --- | --- | --- | --- | --- |
| VASP | r2scan+rvv10 (spin) | 500 | O8 | 12.975 | 12 | −45.84282 |  | 0.6843 |
| VASP | r2scan+rvv10 (spin) | 600 | O8 | 16.455 | 12 | −46.56322 | 0.073 | 0.0369 |
| VASP | r2scan+rvv10 (spin) | 600 | O8 | 16.382 | 9 | −46.56355 | 0.006 | 0.0039 |
| VASP | r2scan+rvv10 | 500 | O8 | 16.382 | 9 | −40.87446 |  | 0.2180 |
| VASP | r2scan+rvv10 (spin) | 500 | O8 | 16.382 | 9 | −46.54379 |  | 0.1064 |
| VASP | r2scan+rvv10 (spin) | 500 | O8 | 16.382 | 9 | −46.54180 |  | 0.0977 |
| VASP | r2scan+rvv10 (spin) | 500 | O16 | 16.382 | 9 | −93.07049 |  | 0.0945 |
| VASP | r2scan+rvv10 (spin) | 500 | O16 | 16.382 | 10 | −93.08611 |  | 0.0902 |
| VASP | r2scan+rvv10 (spin) | 600 | O8 | 16.382 | 26 | −46.56329 | −0.103 | 0.0045 |
| VASP | r2scan+rvv10 (spin) | 500 | O8 | 12.975 | 24 | −45.84319 |  | 0.6848 |
| VASP | r2scan+rvv10 (spin) | 500 | O8 | 12.975 | 24 | −46.15198 |  | 0.6853 |
| VASP | r2scan+rvv10 (spin) | 500 | O16 | 12.975 | 22 | −92.15458 |  | 0.7489 |
| VASP | r2scan+rvv10 (spin) | 500 | Xe4 | 72.610 | 8 | −93.58586 |  | 0.0000 |
| VASP | r2scan+rvv10 | 600 | Xe4 | 57.810 | 4 | −93.69033 | −0.002 | 0.0000 |
| VASP | r2scan+rvv10 | 600 | Xe4 | 57.743 | 8 | −93.69119 | −0.000 | 0.0000 |
| VASP | r2scan+rvv10 | 600 | Xe4 | 57.743 | 16 | −93.69341 | −0.006 | 0.0000 |
| VASP | r2scan+rvv10 (spin) | 500 | Al1As1O4 | 8.993 | 24 | −57.46980 |  | 0.1347 |
| VASP | r2scan+rvv10 | 600 | Al1As1O4 | 8.895 | 16 | −57.47299 | 0.060 | 0.0092 |
| VASP | r2scan+rvv10 | 600 | Al1As1O4 | 8.895 | 72 | −57.47618 | 0.079 | 0.0066 |
| VASP | r2scan+rvv10 (spin) | 500 | Al3As3O12 | 13.864 | 7 | −171.60221 |  | 0.0363 |
| VASP | r2scan+rvv10 | 600 | Al3As3O12 | 13.292 | 7 | −171.64884 | −0.010 | 0.0197 |
| VASP | r2scan+rvv10 | 600 | Al3As3O12 | 13.292 | 17 | −171.64887 | 0.006 | 0.0193 |
| VASP | r2scan+rvv10 | 600 | O1H2 | 650.000 | 1 | −15.06426 | −0.002 | 0.0012 |
| VASP | r2scan+rvv10 (spin) | 500 | H24O12 | 7.553 | 6 | −189.25167 |  | 0.1471 |
| VASP | r2scan+rvv10 | 600 | H24O12 | 7.623 | 6 | −189.36404 | 0.038 | 0.0119 |
| VASP | r2scan+rvv10 | 600 | H24O12 | 7.623 | 16 | −189.36342 | −0.243 | 0.0127 |
| VASP | r2scan+rvv10 (spin) | 500 | H24O12 | 7.799 | 6 | −189.14530 |  | 0.1302 |
| VASP | r2scan+rvv10 | 600 | H24O12 | 7.701 | 6 | −189.29033 | 0.054 | 0.0072 |
| VASP | r2scan+rvv10 | 600 | H24O12 | 7.701 | 18 | −189.29000 | −0.189 | 0.0077 |
| VASP | r2scan+rvv10 (spin) | 500 | H8O4 | 6.227 | 12 | −63.04217 |  | 0.1829 |
| VASP | r2scan+rvv10 | 600 | H8O4 | 6.064 | 12 | −63.09340 | 0.126 | 0.0226 |
| VASP | r2scan+rvv10 | 600 | H8O4 | 6.064 | 40 | −63.09294 | −0.169 | 0.0225 |
| VASP | r2scan+rvv10 (spin) | 500 | Al4H12O12 | 6.737 | 10 | −190.71274 |  | 0.1328 |
| VASP | r2scan+rvv10 | 600 | Al4H12O12 | 6.579 | 8 | −190.80157 | 0.032 | 0.0304 |
| VASP | r2scan+rvv10 | 600 | Al4H12O12 | 6.579 | 27 | −190.80195 | 0.041 | 0.0305 |
| VASP | r2scan+rvv10 (spin) | 500 | H5As3O10 | 10.502 | 16 | −138.96517 |  | 0.1201 |
| VASP | r2scan+rvv10 | 600 | H5As3O10 | 9.903 | 13 | −139.04401 | 0.015 | 0.0209 |
| VASP | r2scan+rvv10 | 600 | H5As3O10 | 9.903 | 71 | −139.04471 | −0.060 | 0.0215 |
| VASP | r2scan+rvv10 (spin) | 500 | Al4H6As2O14 | 10.266 | 10 | −210.01140 |  | 0.2026 |
| VASP | r2scan+rvv10 | 600 | Al4H6As2O14 | 10.066 | 6 | −210.07875 | −0.004 | 0.0314 |
| VASP | r2scan+rvv10 | 600 | Al4H6As2O14 | 10.066 | 23 | −210.08183 | −0.009 | 0.0316 |
